# Charges and bonding: Mg5Sn4O2F14, polymorph S58

Calculated with VASP (r²SCAN+rVV10, r²SCAN and HSE06).

The nominal charges in Mg5Sn4O2F14 are Mg +2, Sn +2, O -2 and F -1.

Charges and bonding of Mg5Sn4O2F14 in polymorph S58
Structure: S58 (P1), 25 atoms, standing for 100% of the weight at 300 K
That share includes any other orderings that were assigned to it
Method: Bader basins of the density in r²SCAN with rVV10, by critic2

Bader charges (e) and basin volumes (Å³), as each element's mean (± is the change with lighter settings and to HSE06, and at least 0.01)
Mg: +1.71 ± 0.01, nominal charge +2, volume 4.7, sites from +1.70 to +1.72
Sn: +1.51 ± 0.02, nominal charge +2, volume 22.0, sites from +1.46 to +1.65
O: -1.38 ± 0.01, nominal charge -2, volume 14.0
F: -0.85 ± 0.01, nominal charge -1, volume 14.4, sites from -0.89 to -0.82
Nominal charges are assumed with the formula, for every polymorph alike, and need not be this structure's oxidation states

Hirshfeld charges (e), as each element's mean
Mg +0.28, Sn +0.50, O -0.34, F -0.20

Least density on the line between neighbours (e/Å³), as a mean, with their mean distance and the ELF there
Sn–O: 0.52 at 2.19 Å, ELF 0.24
Sn–F: 0.47 at 2.16 Å, ELF 0.17
Mg–F: 0.30 at 1.98 Å, ELF 0.49
Mg–O: 0.29 at 2.06 Å, ELF 0.62
Sn–Sn: 0.12 at 3.48 Å, ELF 0.30
Mg–Mg: 0.10 at 2.79 Å, ELF 0.04
Only the outer shell of Mg counts in this ELF, which raises it beside that element even where a bond is ionic. A high value there doesn't show covalent bonding.

Range of the smooth density's electrostatic energy at the nuclei, among each element's sites (eV; not core levels: no exchange, correlation or one-centre terms)
Mg 0.93, Sn 0.61, O 0.04, F 1.53

Wall time and hardware
Rough PBE steps, only to start the orbitals (for the charges), in VASP at 600 eV, 25 atoms of S58 (P1), 22 k-points, 111 bands: 194 s on 16 CPU cores (Intel(R) Xeon(R) Processor @ 2.80GHz)
r²SCAN+rVV10, self-consistent (for the charges), in VASP at 600 eV, 25 atoms of S58 (P1), 22 k-points, 111 bands: 436 s on 16 CPU cores (Intel(R) Xeon(R) Processor @ 2.80GHz)
r²SCAN+rVV10, ELF of converged orbitals (for the charges), in VASP at 600 eV, 25 atoms of S58 (P1), 22 k-points, 112 bands: 9 s on 16 CPU cores (Intel(R) Xeon(R) Processor @ 2.80GHz)
Rough PBE steps, only to start the orbitals (for the charges' error bars), in VASP at 500 eV, 25 atoms of S58 (P1), 4 k-points, 111 bands: 24 s on 16 CPU cores (AMD EPYC)
r²SCAN, self-consistent (for the charges' error bars), in VASP at 500 eV, 25 atoms of S58 (P1), 4 k-points, 111 bands: 52 s on 16 CPU cores (AMD EPYC)
HSE06, self-consistent from converged r²SCAN orbitals (for the charges' error bars), in VASP at 500 eV, 25 atoms of S58 (P1), 4 k-points, 96 bands: 322 s on 16 CPU cores (AMD EPYC)
Bader basins in critic2, 25 atoms of S58 (P1), grid 90×96×216: 6.3 s with 16 CPU threads (Intel(R) Xeon(R) Processor @ 2.80GHz)
Hirshfeld charges in critic2, 25 atoms of S58 (P1), grid 90×96×216: 15.0 s with 16 CPU threads (Intel(R) Xeon(R) Processor @ 2.80GHz)
